# Phonons of Au in DFT: KY6AgAuBr21

Calculated with VASP (r²SCAN+rVV10) and phonopy.

## The displacements

| Run | Atom | Displacement (Å) | Energy above the undisplaced cell (meV) | Restoring force over displacement (eV/Å²) | Electronic steps |
| --- | --- | --- | --- | --- | --- |
| 1 | Au 1 | −0.0047 −0.0189 −0.0047 | 1.23 | 6.080 | 9 |
| 2 | Au 1 | 0.0047 0.0189 0.0047 | 1.23 | 6.103 | 9 |

## The run that the report quotes

```
DAV:   3    -0.133454559903E+04   -0.18280E-01   -0.39256E-01 22796   0.296E+00    0.123E+00
DAV:   4    -0.133452301640E+04    0.22583E-01   -0.93340E-02 22792   0.198E+00    0.185E-01
DAV:   5    -0.133452383312E+04   -0.81672E-03   -0.37565E-03 22934   0.471E-01    0.103E-01
DAV:   6    -0.133452396319E+04   -0.13007E-03   -0.23660E-04 24232   0.104E-01    0.297E-02
DAV:   7    -0.133452399073E+04   -0.27539E-04   -0.19019E-05 19968   0.285E-02    0.104E-02
DAV:   8    -0.133452399487E+04   -0.41379E-05   -0.12908E-06  8888   0.113E-02    0.751E-03
DAV:   9    -0.133452399512E+04   -0.25680E-06   -0.10597E-06  8120   0.749E-03
   1 F= -.13345240E+04 E0= -.13345023E+04  d E =-.434809E-01
```

```
  FREE ENERGIE OF THE ION-ELECTRON SYSTEM (eV)
  ---------------------------------------------------
  free  energy   TOTEN  =     -1334.52399512 eV

  energy  without entropy=    -1334.48051421  energy(sigma->0) =    -1334.50225467
 POSITION                                       TOTAL-FORCE (eV/Angst)
 -----------------------------------------------------------------------------------
     -6.14942      0.01886      0.00471        -0.027092     -0.115928     -0.027092
     -6.15414      2.05138      2.05138        -0.001949      0.023516      0.027302
     -2.05138    -10.25690      2.05138         0.000036     -0.000800     -0.001634
     -2.05138     -8.20552      4.10276        -0.000064      0.001438     -0.000064
     -2.05138      0.00000      0.00000         0.000388     -0.000865     -0.000008
     -4.10276      0.00000      2.05138         0.009497     -0.007897      0.009497
     -6.15414     -6.15414      2.05138        -0.000031     -0.001205      0.000853
     -6.15414     -4.10276      4.10276        -0.000959      0.011930     -0.017645
     -6.15414      4.10276      0.00000         0.000216      0.005241      0.000216
     -2.05138     -8.20552     -0.00000         0.024798      0.021928     -0.001488
     -4.10276     -8.20552      2.05138        -0.000702      0.000504     -0.000702
     -4.10276     -6.15414      4.10276        -0.000455     -0.006734     -0.000649
     -4.10276      2.05138      0.00000         0.027302      0.023516     -0.001949
     -6.15414     -4.10276     -0.00000         0.000086      0.005245      0.000086
     -6.15414     -2.05138      2.05138        -0.000681      0.011644     -0.016443
     -4.10276     -6.15414     -0.00000         0.000853     -0.001205     -0.000031
     -4.10276     -4.10276      2.05138        -0.000163      0.000977     -0.000163
     -4.10276     -2.05138      4.10276         0.000507     -0.000864     -0.001996
     -2.05138     -6.15414      2.05138        -0.000649     -0.006734     -0.000455
     -2.05138     -4.10276      4.10276        -0.000848      0.000618     -0.000848
     -4.10276    -10.25690      4.10276        -0.001634     -0.000800      0.000036
     -6.15414      0.00000      4.10276        -0.000008     -0.000865      0.000388
     -2.05138    -12.30827      4.10276         0.009123     -0.007299      0.009123
     -2.05138     -4.10276     -0.00000        -0.017645      0.011930     -0.000959
     -6.15414     -8.20552      4.10276        -0.001488      0.021928      0.024798
     -4.10276     -2.05138     -0.00000        -0.016443      0.011644     -0.000681
     -2.05138     -2.05138      2.05138        -0.001996     -0.000864      0.000507
 -----------------------------------------------------------------------------------
    total drift:                                0.000387      0.000217      0.000387
```

## Frequencies at the wave vectors that the supercell holds, in THz

(−0.333, −0.333, −0.333): 1.43 1.43 3.74

(0.111, 0.444, 0.111): 1.51 1.83 4.00

(0.111, −0.222, −0.222): 1.73 1.73 3.52

(0.000, 0.333, −0.333): 2.00 3.40 3.49

(0.444, −0.222, 0.444): 2.21 2.90 3.95

Further known sources of error: the electrons' incomplete convergence; the form of the fit or interpolation.
